# Thermal expansion and heat capacity: SrCuHg3Au2I12, polymorph F1-1

The nominal charges in SrCuHg3Au2I12 are Sr +2, Cu +2, Hg +2, Au +1 and I -1.

Thermal expansion and heat capacity of polymorph F1-1, from harmonic phonons in the learned potential
| At 300 K | Value | Error bar | The bar covers |
| --- | --- | --- | --- |
| Volume expansion, first order (10⁻⁶/K) | 82.7 | ±2.7 | supercell, mesh and strain; the two theories |
| Volume expansion, quasi-harmonic over volume (10⁻⁶/K) | 80.2 | ±3.0 | the two theories; the fit's range |
| Grüneisen parameter, αBV/Cv | 1.05 | ±0.04 | supercell, mesh and strain; the two theories |
| Cp (J/(K mol of atoms)) | 25.19 | ±0.04 | supercell, mesh and strain; the expansion's bar |
| Vibrational entropy (J/(K mol of atoms)) | 54.82 | ±0.03 | supercell, mesh and strain |
| Static bulk modulus (GPa) | 14.2 | ±0.1 | supercell, mesh and strain |
| Bulk modulus, quasi-harmonic over volume (GPa) | 12.1 | ±0.4 | the fit's range |
| Cp (J/(g K)) | 0.179 | ±0.001 | supercell, mesh and strain; the expansion's bar |
| Debye temperature of the hot limit, from the mean square frequency (K) | 177 | not calculated | nothing |

Linear expansion of F1-1 at 300 K, to first order (10⁻⁶/K)
| Run | Along a | Along b | Along c | Least principal value | Middle | Greatest |
| --- | --- | --- | --- | --- | --- | --- |
| Main | 28.4 | 33.6 | 23.8 | 11.0 | 30.5 | 41.2 |
| Repeated with other settings | 26.8 | 32.5 | 28.4 | 11.4 | 29.4 | 43.0 |

Against temperature
| T (K) | Volume expansion, first order (10⁻⁶/K) | Volume expansion, quasi-harmonic over volume (10⁻⁶/K) | Cp, first order (J/(g K)) | Bulk modulus, quasi-harmonic over volume (GPa) |
| --- | --- | --- | --- | --- |
| 100 | 76.8 | 76.0 | 0.156 | 13.2 |
| 200 | 81.6 | 80.3 | 0.174 | 12.6 |
| 300 | 82.7 | 80.2 | 0.179 | 12.1 |
| 400 | 83.0 | 78.7 | 0.182 | 11.6 |
| 600 | 83.3 | 73.3 | 0.186 | 11.1 |

Sources of the error bar on the first-order volume expansion of F1-1, added in quadrature
| Source | Arithmetic | Change (10⁻⁶/K) |
| --- | --- | --- |
| supercell, mesh and strain | 83.75 − 82.66 | 1.09 |
| the two theories | 80.17 − 82.66 | −2.49 |

Limits and warnings
No bar covers anharmonicity beyond the quasi-harmonic level or the functional's error.
In F1-1 43% of the rms force at 300 K isn't harmonic, so its values at that temperature and above are rough.
No separate long-range electric term is added to the phonons, so the splitting of longitudinal from transverse optical modes is missing at Γ and rough near it.
Values above room temperature assume that the phase survives.

Wall time and hardware
The relaxation and the phonons at rest, under strain and at each volume, with their tests, in the learned potential, for F1-1 (38 atoms in the cell): 12 s on one H100 and 20 CPU cores, both shared with up to five other calculations.
